# Phonons of ZnI2 in DFT: NaZn6Cu6Ag5I24

Calculated with VASP (r²SCAN+rVV10) and phonopy.

## The displacements

| Run | Atom | Displacement (Å) | Energy above the undisplaced cell (meV) | Restoring force over displacement (eV/Å²) | Electronic steps |
| --- | --- | --- | --- | --- | --- |
| 1 | Zn 1 | −0.0200 0.0000 0.0000 | 0.93 | 4.969 | 32 |
| 2 | Zn 1 | 0.0000 0.0200 0.0000 | 0.98 | 5.223 | 23 |
| 3 | Zn 1 | 0.0084 −0.0084 −0.0161 | 1.05 | 4.607 | 53 |
| 4 | I 17 | −0.0200 0.0000 0.0000 | 0.44 | 3.837 | 28 |
| 5 | I 17 | 0.0000 0.0200 0.0000 | 2.08 | 5.253 | 20 |
| 6 | I 17 | 0.0084 −0.0084 −0.0161 | 0.89 | 5.849 | 22 |
| 7 | I 33 | 0.0084 −0.0084 −0.0161 | 0.86 | 5.884 | 28 |
| 8 | I 33 | 0.0000 0.0200 0.0000 | 0.74 | 3.873 | 21 |
| 9 | I 41 | 0.0084 −0.0084 −0.0161 | −1.00 | 3.771 | 37 |
| 10 | I 41 | −0.0200 0.0000 0.0000 | 0.72 | 3.568 | 13 |
| 11 | Zn 1 | 0.0200 0.0000 0.0000 | 1.03 | 5.186 | 32 |
| 12 | Zn 1 | 0.0000 −0.0200 0.0000 | 1.09 | 5.697 | 21 |
| 13 | Zn 1 | −0.0084 0.0084 0.0161 | 0.88 | 5.246 | 34 |
| 14 | I 17 | 0.0200 0.0000 0.0000 | 1.10 | 3.788 | 36 |
| 15 | I 17 | 0.0000 −0.0200 0.0000 | −0.25 | 5.314 | 29 |
| 16 | I 17 | −0.0084 0.0084 0.0161 | 1.41 | 5.621 | 29 |
| 17 | I 33 | −0.0084 0.0084 0.0161 | 1.44 | 5.655 | 39 |
| 18 | I 41 | −0.0084 0.0084 0.0161 | 1.57 | 3.934 | 30 |
| 19 | I 33 | 0.0000 −0.0200 0.0000 | 0.68 | 3.869 | 30 |
| 20 | I 41 | 0.0200 0.0000 0.0000 | 0.67 | 3.532 | 24 |

## The run that the report quotes

```
DAV:  15    -0.946765274380E+03   -0.97639E-04   -0.85056E-04   800   0.143E-01    0.766E-02
DAV:  16    -0.946765188975E+03    0.85404E-04   -0.88649E-05   576   0.382E-01    0.639E-02
DAV:  17    -0.946765356208E+03   -0.16723E-03   -0.42220E-04   608   0.747E-01    0.873E-02
DAV:  18    -0.946765155252E+03    0.20096E-03   -0.43841E-04   656   0.630E-01    0.315E-02
DAV:  19    -0.946765170794E+03   -0.15542E-04   -0.47921E-05   496   0.108E-01    0.293E-02
DAV:  20    -0.946765168275E+03    0.25197E-05   -0.13451E-05   392   0.585E-02    0.261E-02
DAV:  21    -0.946765166955E+03    0.13193E-05   -0.34749E-06   376   0.384E-02
   1 F= -.94676517E+03 E0= -.94676517E+03  d E =-.170084E-16
```

```
  FREE ENERGIE OF THE ION-ELECTRON SYSTEM (eV)
  ---------------------------------------------------
  free  energy   TOTEN  =      -946.76516696 eV

  energy  without entropy=     -946.76516696  energy(sigma->0) =     -946.76516696
 POSITION                                       TOTAL-FORCE (eV/Angst)
 -----------------------------------------------------------------------------------
     -1.53019      1.35918    -10.33526         0.002091      0.115804      0.004378
    -10.82957     10.67856     -1.46483        -0.001963     -0.000444     -0.007628
     -1.37918      1.53018     -1.46483         0.002039     -0.002173     -0.000669
     -7.63456     -1.37918     -7.36487        -0.005986     -0.006829     -0.004087
     -4.57419      1.37918     -7.36487         0.011295      0.014939     -0.008905
     -1.37918      4.57420     -4.43522        -0.007574     -0.008443      0.003346
      1.37918      7.63457     -4.43522         0.007570      0.006789      0.004630
      1.53018     -1.37918    -10.33526         0.005645     -0.002066     -0.004135
      1.53019      4.72520     -7.36487         0.006999     -0.007030     -0.000646
     -7.48356      1.53019     -4.43522        -0.003679      0.008210     -0.000575
     -4.72520     -1.53018     -4.43522         0.007420     -0.009685      0.009361
     -4.57420     -4.72520    -10.33526        -0.002540     -0.003910      0.004723
      4.57419      4.72520    -10.33526         0.000976      0.002015      0.004491
     -4.72520      7.63456     -1.46483        -0.007115      0.007031     -0.000481
     -7.48356      4.57419     -1.46483         0.007800     -0.004435     -0.011646
     -1.53018      7.48356     -7.36487        -0.007984      0.004598     -0.007905
     -5.97279      3.06172     -5.91196        -0.018260     -0.047160      0.004201
     -3.06172      0.13160     -0.01192         0.046667     -0.016079      0.001827
     -9.14703     12.07717     -0.01192        -0.046696      0.016564      0.002376
      0.13160     -3.06172    -11.78817        -0.017253      0.048105     -0.001124
     -0.13159      3.06172    -11.78817        -0.003600     -0.084486      0.018898
     -9.14703      6.23596     -5.88813        -0.046310     -0.015883     -0.001532
     -3.06172      5.97278     -5.88813         0.047148      0.016739     -0.001853
     -6.23598      9.14703     -5.91196         0.015828      0.046449      0.001637
      5.97279      3.04265    -11.78817         0.016189      0.046704     -0.002296
     -3.04265     -0.13160     -5.88813        -0.046639      0.015437     -0.001126
      3.04265      0.13159     -5.88813         0.045319     -0.017024     -0.002505
     -0.13160     -3.04265     -5.91196         0.016171     -0.046269      0.002272
      0.13159      3.04265     -5.91196        -0.015761      0.046555      0.002684
     -9.16610      5.97279     -0.01192         0.017593     -0.007391     -0.020854
     -3.04265      6.23598     -0.01192        -0.046154     -0.018788      0.004435
     -5.97278     -3.04265    -11.78817        -0.016104     -0.045300     -0.001644
     -9.03266      3.05219     -2.95002         0.031808      0.001729      0.002258
      3.05219      3.17610     -8.85007         0.000445      0.033208      0.000466
     -3.05219     -3.17610     -8.85007        -0.000264     -0.032033      0.000329
     -3.17610      9.15657     -2.95002        -0.030996      0.000227     -0.002126
     -9.28047      9.15657     -2.95002        -0.032886     -0.000720      0.000020
     -3.05219      2.92828     -8.85007         0.020012     -0.067203     -0.019217
      3.05219     -2.92828     -8.85007        -0.001749      0.033641     -0.000552
     -2.92828      3.05219     -2.95002         0.033199     -0.000114      0.000223
     -0.00001      6.10438     -2.82845         0.000534      0.000513     -0.044938
     -0.00001      0.00001     -8.72849         0.020958     -0.019117     -0.018942
      0.00001     -0.00001     -3.07160         0.000144      0.000219      0.045593
     -6.10437     -0.00001     -8.97164        -0.001456     -0.001192      0.046226
     -6.10437      6.10437     -3.07160        -0.002016     -0.002798      0.045913
      0.00001      6.10437     -8.97164        -0.000192      0.000374      0.046500
     -6.10438      0.00001     -2.82845        -0.000781      0.000293     -0.045917
     -6.10438      6.10438     -8.72849         0.000109      0.000429     -0.045487
 -----------------------------------------------------------------------------------
    total drift:                               -0.008241     -0.000081     -0.004470
```

Further known sources of error: the mesh of k-points or wave vectors.
